# More states and competing phases in DFT: Ti2Sn3S7O28

DFT here is VASP in r²SCAN+rVV10.

S50, as DFT relaxed it:
P1; a 7.970, b 9.159, c 9.186, α 84.2, β 70.2, γ 68.3
Ti 0.084 0.131 0.568
Ti 0.577 0.993 0.439
Sn 0.320 0.550 0.553
Sn 0.505 0.539 0.011
Sn 0.209 0.172 0.076
S 0.336 0.834 0.728
S 0.634 0.683 0.258
S 0.117 0.436 0.365
S 0.592 0.241 0.678
S 0.008 0.400 0.821
S 0.050 0.840 0.403
S 0.767 0.210 0.166
O 0.464 0.661 0.382
O 0.338 0.669 0.721
O 0.567 0.378 0.569
O 0.294 0.404 0.420
O 0.161 0.767 0.253
O 0.615 0.848 0.283
O 0.345 0.857 0.877
O 0.602 0.688 0.108
O 0.094 0.245 0.737
O 0.473 0.292 0.834
O 0.217 0.355 0.206
O 0.796 0.177 0.662
O 0.810 0.571 0.265
O 0.507 0.842 0.600
O 0.541 0.122 0.623
O 0.327 0.090 0.464
O 0.085 0.735 0.534
O 0.917 0.207 0.230
O 0.645 0.134 0.289
O 0.843 0.886 0.435
O 0.111 0.505 0.737
O 0.032 0.375 0.974
O 0.807 0.474 0.832
O 0.159 0.944 0.700
O 0.089 0.984 0.420
O 0.638 0.374 0.165
O 0.842 0.128 0.020
O 0.016 0.326 0.465
Ti has 6 O at 1.76–2.05 Å; Sn has 3 or 6 O at 2.01–2.30 Å; S has 3 or 4 O at 1.42–1.58 Å.

The relaxation of S50 on the coarser k-mesh, printed by the script:
step   energy/eV  volume/Å³  force/(eV/Å)  pressure/GPa  cycles
   1  -387.34849    584.413         0.358         1.686      11
   2  -387.33098    596.169        0.3355         1.039      14
   3  -387.39457    585.517        0.0945        -0.143      17
   4  -387.39575    586.114        0.0739        -0.184      15
   5  -387.40119    586.334        0.0453         0.048      13
   6  -387.40149    585.951        0.0297         0.005      12

VASP's OSZICAR for S50, on the final 4×3×3 k-mesh:
       N       E                     dE             d eps       ncg     rms          rms(c)
DAV:   1    -0.387751042604E+03   -0.38775E+03   -0.71151E+00 13616   0.339E+01    0.473E+00
DAV:   2    -0.387442646403E+03    0.30840E+00   -0.14047E+00 13344   0.160E+01    0.294E+00
DAV:   3    -0.387392880972E+03    0.49765E-01   -0.29658E-01 13928   0.630E+00    0.198E+00
DAV:   4    -0.387400582134E+03   -0.77012E-02   -0.10422E-01 13984   0.313E+00    0.673E-01
DAV:   5    -0.387402223557E+03   -0.16414E-02   -0.23019E-02 13832   0.184E+00    0.400E-01
DAV:   6    -0.387402748075E+03   -0.52452E-03   -0.58515E-03 13936   0.933E-01    0.106E-01
DAV:   7    -0.387402864841E+03   -0.11677E-03   -0.15747E-03 13904   0.373E-01    0.872E-02
DAV:   8    -0.387402916014E+03   -0.51173E-04   -0.35884E-04 12880   0.224E-01    0.466E-02
DAV:   9    -0.387402910699E+03    0.53147E-05   -0.15707E-04 10424   0.112E-01    0.112E-02
DAV:  10    -0.387402926803E+03   -0.16104E-04   -0.26059E-05  7008   0.793E-02    0.370E-03
DAV:  11    -0.387402923760E+03    0.30431E-05   -0.81108E-06  6256   0.532E-02
   1 F= -.38740292E+03 E0= -.38740292E+03  d E =-.305067E-27

S60, as DFT relaxed it:
P1; a 5.161, b 9.760, c 11.868, α 101.5, β 95.1, γ 93.1
Ti 0.273 0.412 0.819
Ti 0.748 0.883 0.141
Sn 0.035 0.486 0.541
Sn 0.523 0.961 0.868
Sn 0.506 0.018 0.399
S 0.017 0.170 0.310
S 0.026 0.168 0.946
S 0.553 0.649 0.703
S 0.345 0.117 0.658
S 0.237 0.721 0.987
S 0.950 0.794 0.388
S 0.667 0.447 0.094
O 0.295 0.108 0.952
O 0.707 0.597 0.607
O 0.981 0.289 0.260
O 0.822 0.158 0.395
O 0.678 0.785 0.769
O 0.860 0.069 0.843
O 0.053 0.774 0.067
O 0.998 0.668 0.430
O 0.357 0.990 0.712
O 0.545 0.103 0.573
O 0.181 0.897 0.422
O 0.247 0.807 0.896
O 0.550 0.549 0.782
O 0.281 0.183 0.379
O 0.070 0.300 0.898
O 0.287 0.667 0.655
O 0.499 0.718 0.049
O 0.008 0.035 0.225
O 0.886 0.763 0.262
O 0.088 0.127 0.608
O 0.697 0.963 0.022
O 0.728 0.863 0.446
O 0.148 0.576 0.930
O 0.449 0.242 0.749
O 0.062 0.422 0.706
O 0.510 0.944 0.233
O 0.592 0.418 0.970
O 0.461 0.450 0.167
Ti has 5 or 6 O at 1.67–2.13 Å, not counting any longer bonds; Sn has 4 or 6 O at 1.96–2.43 Å; S has 2 to 4 O at 1.42–1.55 Å.

The relaxation of S60 on the coarser k-mesh, printed by the script:
step   energy/eV  volume/Å³  force/(eV/Å)  pressure/GPa  cycles
   1  -386.97685    578.411        0.3727         1.674      12
   2  -386.95727    590.055        0.3591         0.969      13
   3  -387.03502    581.407        0.0999        -0.196      15
   4  -387.03392    581.682        0.1061        -0.165      14
   5   -387.0409    581.459        0.0619         0.058      14
   6  -387.03981    581.282         0.067         0.039      13
   7  -387.04287     581.83        0.0325        -0.055      13

VASP's OSZICAR for S60, on the final 5×3×2 k-mesh:
       N       E                     dE             d eps       ncg     rms          rms(c)
DAV:   1    -0.387113019775E+03   -0.38711E+03   -0.72382E+00 11528   0.310E+01    0.381E+00
DAV:   2    -0.387049159450E+03    0.63860E-01   -0.96944E-01 11624   0.106E+01    0.251E+00
DAV:   3    -0.387039493694E+03    0.96658E-02   -0.19614E-01 11712   0.514E+00    0.192E+00
DAV:   4    -0.387042932100E+03   -0.34384E-02   -0.78773E-02 11776   0.339E+00    0.546E-01
DAV:   5    -0.387043082064E+03   -0.14996E-03   -0.20287E-02 11776   0.149E+00    0.333E-01
DAV:   6    -0.387043371953E+03   -0.28989E-03   -0.44041E-03 11776   0.752E-01    0.164E-01
DAV:   7    -0.387043400179E+03   -0.28226E-04   -0.12673E-03 11760   0.362E-01    0.113E-01
DAV:   8    -0.387043385987E+03    0.14192E-04   -0.37610E-04 10440   0.244E-01    0.240E-02
DAV:   9    -0.387043381704E+03    0.42834E-05   -0.13789E-04  8600   0.131E-01    0.113E-02
DAV:  10    -0.387043393654E+03   -0.11951E-04   -0.38925E-05  6272   0.830E-02
   1 F= -.38704339E+03 E0= -.38704339E+03  d E =-.269117E-49

S70, as DFT relaxed it:
P1; a 4.785, b 9.748, c 12.685, α 103.0, β 100.4, γ 100.2
Ti 0.155 0.458 0.781
Ti 0.401 0.529 0.173
Sn 0.092 0.066 0.464
Sn 0.798 0.010 0.906
Sn 0.282 0.555 0.540
S 0.487 0.789 0.391
S 0.433 0.274 0.943
S 0.901 0.714 0.693
S 0.768 0.138 0.670
S 0.265 0.660 0.971
S 0.649 0.369 0.383
S 0.359 0.999 0.164
O 0.720 0.239 0.959
O 0.023 0.690 0.591
O 0.294 0.886 0.373
O 0.318 0.667 0.424
O 0.058 0.845 0.774
O 0.206 0.139 0.894
O 0.025 0.528 0.930
O 0.533 0.216 0.354
O 0.648 0.043 0.733
O 0.042 0.109 0.643
O 0.978 0.400 0.412
O 0.165 0.792 0.995
O 0.882 0.583 0.734
O 0.756 0.862 0.475
O 0.414 0.362 0.861
O 0.593 0.723 0.653
O 0.389 0.355 0.048
O 0.565 0.724 0.286
O 0.555 0.436 0.295
O 0.556 0.125 0.567
O 0.475 0.649 0.068
O 0.576 0.441 0.489
O 0.416 0.649 0.875
O 0.831 0.291 0.740
O 0.260 0.446 0.654
O 0.059 0.513 0.173
O 0.664 0.002 0.170
O 0.234 0.086 0.099
Ti has 5 or 6 O at 1.61–2.10 Å, not counting any longer bonds; Sn has 3 to 6 O at 1.99–2.37 Å; S has 2 or 4 O at 1.43–1.52 Å.

The relaxation of S70 on the coarser k-mesh, printed by the script:
step   energy/eV  volume/Å³  force/(eV/Å)  pressure/GPa  cycles
   1  -386.91302    557.225        0.4283         1.368      11
   2  -386.91262     546.15        0.4327         1.914      13
   3  -386.96162    553.127        0.3729        -0.241      13
   4  -386.95064    551.635        0.5604        -0.598      13
   5  -386.94126    550.887        0.5793        -0.184      15
   6  -386.96951    552.504        0.3218         0.242      14
   7  -386.97627    552.703          0.14         0.005      14
   8  -386.97735    552.153        0.0879        -0.097      12
   9  -386.97863    552.094        0.0285        -0.036      14

VASP's OSZICAR for S70, on the final 5×3×2 k-mesh:
       N       E                     dE             d eps       ncg     rms          rms(c)
DAV:   1    -0.386962734201E+03   -0.38696E+03   -0.73096E+00 11464   0.284E+01    0.322E+00
DAV:   2    -0.386973866216E+03   -0.11132E-01   -0.90827E-01 11744   0.923E+00    0.253E+00
DAV:   3    -0.386972010988E+03    0.18552E-02   -0.16457E-01 11776   0.442E+00    0.194E+00
DAV:   4    -0.386977191053E+03   -0.51801E-02   -0.68435E-02 11768   0.307E+00    0.617E-01
DAV:   5    -0.386977762800E+03   -0.57175E-03   -0.17795E-02 11736   0.143E+00    0.303E-01
DAV:   6    -0.386977599789E+03    0.16301E-03   -0.37818E-03 11736   0.707E-01    0.160E-01
DAV:   7    -0.386977572825E+03    0.26964E-04   -0.11422E-03 11776   0.336E-01    0.830E-02
DAV:   8    -0.386977570364E+03    0.24613E-05   -0.33242E-04  9976   0.193E-01    0.255E-02
DAV:   9    -0.386977532575E+03    0.37789E-04   -0.11941E-04  8360   0.105E-01    0.954E-03
DAV:  10    -0.386977546266E+03   -0.13691E-04   -0.20467E-05  5704   0.723E-02    0.310E-03
DAV:  11    -0.386977541148E+03    0.51179E-05   -0.84025E-06  5264   0.470E-02
   1 F= -.38697754E+03 E0= -.38697754E+03  d E =-.301791E-34

S85, as DFT relaxed it:
P1; a 4.937, b 9.927, c 12.391, α 72.3, β 83.7, γ 77.5
Ti 0.596 0.522 0.781
Ti 0.131 0.436 0.166
Sn 0.175 0.920 0.453
Sn 0.581 0.972 0.894
Sn 0.515 0.412 0.546
S 0.466 0.192 0.388
S 0.207 0.713 0.932
S 0.021 0.263 0.713
S 0.703 0.841 0.660
S 0.579 0.318 0.978
S 0.007 0.587 0.381
S 0.713 0.956 0.180
O 0.097 0.621 0.037
O 0.271 0.268 0.635
O 0.715 0.088 0.377
O 0.537 0.308 0.427
O 0.792 0.250 0.648
O 0.998 0.840 0.883
O 0.720 0.444 0.948
O 0.824 0.724 0.363
O 0.530 0.931 0.725
O 0.563 0.838 0.563
O 0.874 0.466 0.455
O 0.761 0.183 0.024
O 0.954 0.403 0.740
O 0.256 0.124 0.469
O 0.277 0.632 0.845
O 0.063 0.139 0.810
O 0.456 0.756 0.956
O 0.339 0.264 0.278
O 0.123 0.553 0.276
O 0.968 0.892 0.623
O 0.819 0.406 0.183
O 0.251 0.585 0.447
O 0.478 0.331 0.863
O 0.775 0.689 0.735
O 0.462 0.529 0.653
O 0.328 0.338 0.053
O 0.420 0.985 0.209
O 0.789 0.878 0.095
Ti has 5 or 6 O at 1.61–2.10 Å, not counting any longer bonds; Sn has 4 or 6 O at 1.98–2.62 Å; S has 2 or 4 O at 1.43–1.52 Å.

The relaxation of S85 on the coarser k-mesh, printed by the script:
step   energy/eV  volume/Å³  force/(eV/Å)  pressure/GPa  cycles
   1  -386.83452    567.584        0.4667         1.365      11
   2  -386.83322    556.305        0.4718         1.805      13
   3   -386.8898    564.046        0.1241        -0.228      13
   4   -386.8853    564.487         0.147         -0.28      15
   5  -386.89539    563.604        0.0619         0.131      14
   6  -386.89647    564.248        0.0373        -0.019      13

VASP's OSZICAR for S85, on the final 5×3×2 k-mesh:
       N       E                     dE             d eps       ncg     rms          rms(c)
DAV:   1    -0.386860518940E+03   -0.38686E+03   -0.72768E+00 11240   0.287E+01    0.315E+00
DAV:   2    -0.386882668329E+03   -0.22149E-01   -0.94314E-01 11768   0.930E+00    0.244E+00
DAV:   3    -0.386887028091E+03   -0.43598E-02   -0.16677E-01 11776   0.435E+00    0.180E+00
DAV:   4    -0.386894491146E+03   -0.74631E-02   -0.65201E-02 11776   0.296E+00    0.465E-01
DAV:   5    -0.386894497241E+03   -0.60955E-05   -0.16453E-02 11760   0.139E+00    0.291E-01
DAV:   6    -0.386894495451E+03    0.17904E-05   -0.38241E-03 11776   0.651E-01    0.161E-01
DAV:   7    -0.386894488295E+03    0.71554E-05   -0.11353E-03 11776   0.342E-01    0.933E-02
DAV:   8    -0.386894497205E+03   -0.89097E-05   -0.38726E-04 10008   0.200E-01    0.171E-02
DAV:   9    -0.386894488555E+03    0.86502E-05   -0.11017E-04  7792   0.120E-01
   1 F= -.38689449E+03 E0= -.38689449E+03  d E =-.671867E-21

S100, as DFT relaxed it:
P1; a 7.674, b 9.024, c 9.493, α 72.0, β 76.3, γ 69.7
Ti 0.085 0.144 0.578
Ti 0.562 0.019 0.423
Sn 0.351 0.542 0.531
Sn 0.699 0.654 0.951
Sn 0.150 0.189 0.134
S 0.380 0.790 0.723
S 0.607 0.727 0.265
S 0.130 0.469 0.327
S 0.629 0.168 0.680
S 0.032 0.386 0.777
S 0.988 0.873 0.490
S 0.731 0.268 0.133
O 0.585 0.595 0.407
O 0.358 0.646 0.694
O 0.507 0.341 0.668
O 0.321 0.429 0.386
O 0.170 0.762 0.430
O 0.527 0.885 0.311
O 0.422 0.742 0.875
O 0.491 0.731 0.160
O 0.118 0.224 0.740
O 0.560 0.060 0.809
O 0.188 0.390 0.199
O 0.822 0.166 0.683
O 0.802 0.695 0.204
O 0.537 0.838 0.614
O 0.633 0.131 0.536
O 0.320 0.110 0.468
O 0.028 0.035 0.450
O 0.609 0.426 0.060
O 0.599 0.183 0.245
O 0.929 0.821 0.646
O 0.110 0.506 0.655
O 0.095 0.376 0.916
O 0.831 0.445 0.783
O 0.202 0.922 0.713
O 0.849 0.893 0.395
O 0.849 0.164 0.036
O 0.853 0.301 0.216
O 0.022 0.355 0.454
Ti has 6 O at 1.76–2.09 Å; Sn has 3 to 6 O at 2.01–2.62 Å; S has 3 or 4 O at 1.42–1.59 Å.

The relaxation of S100 on the coarser k-mesh, printed by the script:
step   energy/eV  volume/Å³  force/(eV/Å)  pressure/GPa  cycles
   1    -387.256    579.366        0.4033         1.654      11
   2  -387.23472    567.849        0.4165         2.186      15
   3  -387.31752    580.191        0.1193        -0.155      13
   4  -387.31119    581.761        0.1057         -0.28      15
   5  -387.32249    580.786        0.0602         0.021      13
   6  -387.32209    580.307        0.0327         0.004      12

VASP's OSZICAR for S100, on the final 3×3×3 k-mesh:
       N       E                     dE             d eps       ncg     rms          rms(c)
DAV:   1    -0.387701825697E+03   -0.38770E+03   -0.71136E+00 10064   0.353E+01    0.480E+00
DAV:   2    -0.387365194788E+03    0.33663E+00   -0.14633E+00  9744   0.163E+01    0.296E+00
DAV:   3    -0.387312833064E+03    0.52362E-01   -0.32157E-01 10224   0.656E+00    0.198E+00
DAV:   4    -0.387320475092E+03   -0.76420E-02   -0.10967E-01 10304   0.325E+00    0.695E-01
DAV:   5    -0.387322098434E+03   -0.16233E-02   -0.24763E-02 10200   0.200E+00    0.417E-01
DAV:   6    -0.387322391163E+03   -0.29273E-03   -0.62622E-03 10288   0.983E-01    0.102E-01
DAV:   7    -0.387322490559E+03   -0.99396E-04   -0.17331E-03 10272   0.394E-01    0.892E-02
DAV:   8    -0.387322520697E+03   -0.30138E-04   -0.39905E-04  9984   0.228E-01    0.502E-02
DAV:   9    -0.387322477014E+03    0.43683E-04   -0.16090E-04  7528   0.121E-01    0.134E-02
DAV:  10    -0.387322492165E+03   -0.15151E-04   -0.29425E-05  5320   0.830E-02    0.395E-03
DAV:  11    -0.387322491774E+03    0.39161E-06   -0.85439E-06  4608   0.552E-02
   1 F= -.38732249E+03 E0= -.38732249E+03  d E =-.273051E-17

S120, as DFT relaxed it:
P1; a 7.572, b 9.262, c 9.264, α 82.6, β 73.2, γ 69.8
Ti 0.338 0.551 0.552
Ti 0.095 0.153 0.579
Sn 0.508 0.523 0.001
Sn 0.317 0.161 0.032
Sn 0.601 0.986 0.421
S 0.363 0.840 0.731
S 0.613 0.677 0.266
S 0.125 0.441 0.351
S 0.613 0.216 0.656
S 0.040 0.419 0.819
S 0.997 0.868 0.501
S 0.717 0.198 0.097
O 0.565 0.584 0.410
O 0.343 0.694 0.698
O 0.506 0.386 0.653
O 0.293 0.430 0.434
O 0.176 0.732 0.462
O 0.533 0.842 0.312
O 0.389 0.831 0.879
O 0.489 0.673 0.170
O 0.095 0.276 0.737
O 0.493 0.139 0.765
O 0.241 0.352 0.212
O 0.799 0.198 0.687
O 0.817 0.627 0.197
O 0.540 0.857 0.615
O 0.655 0.162 0.501
O 0.329 0.120 0.468
O 0.058 0.008 0.454
O 0.654 0.351 0.163
O 0.650 0.086 0.213
O 0.887 0.867 0.654
O 0.104 0.536 0.713
O 0.144 0.383 0.938
O 0.829 0.482 0.879
O 0.187 0.968 0.713
O 0.887 0.860 0.390
O 0.598 0.218 0.986
O 0.923 0.139 0.031
O 0.011 0.343 0.459
Ti has 6 O at 1.71–2.09 Å; Sn has 3 to 6 O at 1.96–2.44 Å; S has 3 or 4 O at 1.42–1.63 Å.

The relaxation of S120 on the coarser k-mesh, printed by the script:
step   energy/eV  volume/Å³  force/(eV/Å)  pressure/GPa  cycles
   1  -387.10035    583.053        0.4321         1.629      12
   2  -387.07401    571.464        0.4287         2.145      14
   3  -387.16176    584.365        0.1431        -0.119      14
   4  -387.15717    584.692        0.1317        -0.373      14
   5  -387.16928    583.397        0.0535          0.03      13
   6  -387.16921    583.596        0.0392        -0.044      12

VASP's OSZICAR for S120, on the final 4×3×3 k-mesh:
       N       E                     dE             d eps       ncg     rms          rms(c)
DAV:   1    -0.387654149223E+03   -0.38765E+03   -0.72005E+00 13432   0.340E+01    0.513E+00
DAV:   2    -0.387217511713E+03    0.43664E+00   -0.15646E+00 13392   0.169E+01    0.294E+00
DAV:   3    -0.387163308373E+03    0.54203E-01   -0.32532E-01 13800   0.719E+00    0.196E+00
DAV:   4    -0.387171037524E+03   -0.77292E-02   -0.11787E-01 13984   0.384E+00    0.631E-01
DAV:   5    -0.387171476463E+03   -0.43894E-03   -0.30565E-02 13928   0.216E+00    0.376E-01
DAV:   6    -0.387171990129E+03   -0.51367E-03   -0.69942E-03 13984   0.849E-01    0.109E-01
DAV:   7    -0.387172054503E+03   -0.64374E-04   -0.15322E-03 13984   0.378E-01    0.849E-02
DAV:   8    -0.387172038551E+03    0.15951E-04   -0.35617E-04 12800   0.208E-01    0.391E-02
DAV:   9    -0.387171997404E+03    0.41147E-04   -0.13811E-04  9976   0.117E-01    0.129E-02
DAV:  10    -0.387172017278E+03   -0.19873E-04   -0.25443E-05  6648   0.795E-02    0.508E-03
DAV:  11    -0.387172008099E+03    0.91785E-05   -0.98095E-06  6232   0.591E-02
   1 F= -.38717201E+03 E0= -.38717201E+03  d E =-.169437E-46

S140, as DFT relaxed it:
P1; a 8.539, b 8.839, c 9.086, α 69.5, β 68.3, γ 63.1
Ti 0.015 0.815 0.923
Ti 0.441 0.315 0.821
Sn 0.251 0.048 0.381
Sn 0.655 0.370 0.206
Sn 0.853 0.696 0.636
S 0.636 0.037 0.105
S 0.016 0.953 0.246
S 0.893 0.195 0.666
S 0.433 0.638 0.934
S 0.098 0.414 0.126
S 0.468 0.631 0.508
S 0.459 0.119 0.575
O 0.313 0.071 0.570
O 0.478 0.262 0.436
O 0.300 0.792 0.495
O 0.596 0.654 0.556
O 0.071 0.595 0.105
O 0.219 0.304 0.241
O 0.929 0.387 0.192
O 0.192 0.367 0.964
O 0.383 0.182 0.729
O 0.626 0.970 0.583
O 0.388 0.504 0.639
O 0.545 0.571 0.356
O 0.372 0.625 0.107
O 0.930 0.346 0.637
O 0.990 0.107 0.525
O 0.489 0.455 0.906
O 0.698 0.233 0.686
O 0.590 0.687 0.860
O 0.518 0.980 0.272
O 0.032 0.795 0.373
O 0.172 0.011 0.217
O 0.509 0.117 0.991
O 0.978 0.751 0.790
O 0.844 0.092 0.296
O 0.947 0.067 0.813
O 0.285 0.753 0.849
O 0.762 0.864 0.062
O 0.037 0.930 0.089
Ti has 6 O at 1.68–2.18 Å; Sn has 5 or 6 O at 2.01–2.75 Å; S has 3 or 4 O at 1.43–1.55 Å.

The relaxation of S140 on the coarser k-mesh, printed by the script:
step   energy/eV  volume/Å³  force/(eV/Å)  pressure/GPa  cycles
   1  -386.88452    562.394        0.3949         1.603      12
   2  -386.86771    551.213        0.3897         2.259      14
   3  -386.95793    560.181        0.1817        -0.081      13
   4  -386.96682    556.511        0.4511        -0.339      15
   5  -386.99315    554.458        0.3862         0.017      14
   6  -386.96602    560.258        0.5638        -0.194      15
   7   -387.0126    555.678        0.3283        -0.033      15
   8  -387.01254    556.384        0.3268        -0.056      14
   9  -387.02253    554.384        0.1704        -0.056      14
  10  -387.01377    554.146        0.1875         0.135      13
  11  -387.02803    554.589        0.0646        -0.002      13
  12  -387.02676    554.503        0.1124         0.009      12
  13  -387.02862    554.276         0.029        -0.055      12

VASP's OSZICAR for S140, on the final 3×3×3 k-mesh:
       N       E                     dE             d eps       ncg     rms          rms(c)
DAV:   1    -0.387018402541E+03   -0.38702E+03   -0.73100E+00 10088   0.312E+01    0.332E+00
DAV:   2    -0.387020187569E+03   -0.17850E-02   -0.87721E-01 10192   0.963E+00    0.240E+00
DAV:   3    -0.387021667652E+03   -0.14801E-02   -0.16381E-01 10224   0.451E+00    0.185E+00
DAV:   4    -0.387028630658E+03   -0.69630E-02   -0.71344E-02 10304   0.372E+00    0.397E-01
DAV:   5    -0.387028851013E+03   -0.22036E-03   -0.17807E-02 10304   0.132E+00    0.289E-01
DAV:   6    -0.387029032179E+03   -0.18117E-03   -0.40397E-03 10304   0.632E-01    0.154E-01
DAV:   7    -0.387029021049E+03    0.11130E-04   -0.10458E-03 10304   0.322E-01    0.878E-02
DAV:   8    -0.387029003393E+03    0.17656E-04   -0.29720E-04  8280   0.199E-01    0.256E-02
DAV:   9    -0.387028971441E+03    0.31952E-04   -0.10363E-04  6816   0.110E-01    0.870E-03
DAV:  10    -0.387028981320E+03   -0.98782E-05   -0.21647E-05  4888   0.755E-02
   1 F= -.38702898E+03 E0= -.38702898E+03  d E =-.928006E-37

S160, as DFT relaxed it:
P1; a 4.864, b 9.882, c 12.008, α 76.2, β 88.9, γ 87.9
Ti 0.474 0.461 0.268
Ti 0.716 0.537 0.871
Sn 0.683 0.161 0.516
Sn 0.253 0.025 0.110
Sn 0.933 0.624 0.592
S 0.413 0.848 0.589
S 0.683 0.278 0.074
S 0.945 0.668 0.311
S 0.158 0.175 0.335
S 0.196 0.666 0.996
S 0.466 0.405 0.668
S 0.903 0.039 0.841
O 0.400 0.250 0.049
O 0.804 0.656 0.427
O 0.573 0.926 0.493
O 0.578 0.715 0.643
O 0.012 0.810 0.260
O 0.841 0.147 0.114
O 0.380 0.633 0.902
O 0.393 0.264 0.677
O 0.260 0.164 0.453
O 0.313 0.080 0.279
O 0.283 0.505 0.585
O 0.188 0.813 0.988
O 0.746 0.617 0.240
O 0.157 0.798 0.540
O 0.690 0.368 0.155
O 0.193 0.574 0.335
O 0.816 0.356 0.964
O 0.336 0.920 0.675
O 0.467 0.442 0.780
O 0.866 0.141 0.346
O 0.911 0.623 0.973
O 0.749 0.430 0.616
O 0.285 0.580 0.105
O 0.189 0.321 0.267
O 0.614 0.374 0.391
O 0.959 0.576 0.764
O 0.098 0.113 0.891
O 0.663 0.991 0.909
Ti has 5 or 6 O at 1.66–2.22 Å, not counting any longer bonds; Sn has 4 or 6 O at 2.02–2.67 Å; S has 2 or 4 O at 1.43–1.53 Å.

The relaxation of S160 on the coarser k-mesh, printed by the script:
step   energy/eV  volume/Å³  force/(eV/Å)  pressure/GPa  cycles
   1   -386.7356    566.078        0.3794         1.402      12
   2  -386.73248    554.826         0.386         1.872      13
   3  -386.79843    562.411        0.2968        -0.173      13
   4  -386.79509    561.949        0.1658        -0.124      13
   5  -386.80394    562.113        0.1304         0.017      13
   6  -386.80332    561.662        0.0783        -0.009      12
   7   -386.8056    561.412         0.046        -0.074      12
   8  -386.80513    559.593        0.1792        -0.052      12
   9  -386.80605    560.057        0.0387        -0.044      16

VASP's OSZICAR for S160, on the final 5×3×2 k-mesh:
       N       E                     dE             d eps       ncg     rms          rms(c)
DAV:   1    -0.386787669928E+03   -0.38679E+03   -0.70785E+00 11560   0.334E+01    0.305E+00
DAV:   2    -0.386794628813E+03   -0.69589E-02   -0.90209E-01 11768   0.882E+00    0.228E+00
DAV:   3    -0.386803677596E+03   -0.90488E-02   -0.19067E-01 11776   0.455E+00    0.151E+00
DAV:   4    -0.386809827196E+03   -0.61496E-02   -0.52349E-02 11776   0.286E+00    0.678E-01
DAV:   5    -0.386808283639E+03    0.15436E-02   -0.15032E-02 11664   0.158E+00    0.231E-01
DAV:   6    -0.386808445212E+03   -0.16157E-03   -0.44830E-03 11776   0.685E-01    0.141E-01
DAV:   7    -0.386808453613E+03   -0.84009E-05   -0.12097E-03 11776   0.363E-01    0.974E-02
DAV:   8    -0.386808403349E+03    0.50264E-04   -0.41040E-04  9992   0.224E-01    0.155E-02
DAV:   9    -0.386808411747E+03   -0.83977E-05   -0.13024E-04  8504   0.132E-01    0.949E-03
DAV:  10    -0.386808401176E+03    0.10570E-04   -0.35349E-05  6280   0.869E-02
   1 F= -.38680840E+03 E0= -.38680840E+03  d E =-.351761E-14

S185, as DFT relaxed it:
P1; a 5.000, b 10.020, c 11.630, α 105.8, β 96.2, γ 97.2
Ti 0.321 0.446 0.721
Ti 0.124 0.564 0.145
Sn 0.999 0.183 0.450
Sn 0.570 0.035 0.930
Sn 0.894 0.641 0.422
S 0.413 0.833 0.375
S 0.133 0.277 0.926
S 0.867 0.660 0.710
S 0.534 0.144 0.624
S 0.626 0.642 0.997
S 0.346 0.430 0.357
S 0.691 0.043 0.225
O 0.403 0.253 0.969
O 0.978 0.695 0.605
O 0.662 0.176 0.331
O 0.151 0.820 0.431
O 0.835 0.786 0.798
O 0.941 0.142 0.885
O 0.464 0.564 0.062
O 0.221 0.285 0.343
O 0.328 0.110 0.512
O 0.461 0.059 0.700
O 0.636 0.455 0.414
O 0.567 0.781 0.009
O 0.075 0.588 0.762
O 0.594 0.758 0.445
O 0.143 0.336 0.822
O 0.604 0.560 0.658
O 0.017 0.373 0.022
O 0.353 0.737 0.246
O 0.338 0.452 0.238
O 0.793 0.111 0.576
O 0.925 0.649 0.041
O 0.209 0.529 0.439
O 0.585 0.552 0.871
O 0.570 0.297 0.686
O 0.110 0.361 0.584
O 0.886 0.570 0.244
O 0.789 0.100 0.126
O 0.945 0.007 0.297
Ti has 6 O at 1.74–2.07 Å; Sn has 3 or 6 O at 1.99–2.38 Å; S has 3 or 4 O at 1.43–1.58 Å.

The relaxation of S185 on the coarser k-mesh, printed by the script:
step   energy/eV  volume/Å³  force/(eV/Å)  pressure/GPa  cycles
   1  -386.92522    548.964        0.4077         1.902      11
   2  -386.90318    538.052        0.3762          2.47      13
   3   -386.9817    551.352        0.1411        -0.323      14
   4  -386.97255     550.31         0.131        -0.386      15
   5  -386.99206    549.913        0.0653         0.147      14
   6  -386.99383    549.802        0.0554         0.056      13
   7  -386.99625    550.123        0.0281        -0.022      12

VASP's OSZICAR for S185, on the final 5×3×2 k-mesh:
       N       E                     dE             d eps       ncg     rms          rms(c)
DAV:   1    -0.387449571696E+03   -0.38745E+03   -0.72569E+00 11416   0.334E+01    0.523E+00
DAV:   2    -0.387069365193E+03    0.38021E+00   -0.15039E+00 11184   0.165E+01    0.318E+00
DAV:   3    -0.386987881712E+03    0.81483E-01   -0.29293E-01 11520   0.781E+00    0.207E+00
DAV:   4    -0.386992445245E+03   -0.45635E-02   -0.13103E-01 11776   0.370E+00    0.643E-01
DAV:   5    -0.386992863361E+03   -0.41812E-03   -0.33398E-02 11680   0.230E+00    0.435E-01
DAV:   6    -0.386993230500E+03   -0.36714E-03   -0.69747E-03 11776   0.991E-01    0.140E-01
DAV:   7    -0.386993332558E+03   -0.10206E-03   -0.19675E-03 11776   0.457E-01    0.111E-01
DAV:   8    -0.386993380617E+03   -0.48059E-04   -0.54623E-04 11488   0.291E-01    0.484E-02
DAV:   9    -0.386993389559E+03   -0.89416E-05   -0.18511E-04  8960   0.181E-01    0.173E-02
DAV:  10    -0.386993396406E+03   -0.68469E-05   -0.46588E-05  6504   0.101E-01
   1 F= -.38699340E+03 E0= -.38699340E+03  d E =-.356455E-15

S210, as DFT relaxed it:
P1; a 8.245, b 8.994, c 8.997, α 98.5, β 113.6, γ 105.9
Ti 0.792 0.032 0.791
Ti 0.263 0.607 0.029
Sn 0.051 0.716 0.358
Sn 0.770 0.193 0.308
Sn 0.522 0.318 0.687
S 0.502 0.906 0.943
S 0.067 0.873 0.036
S 0.085 0.318 0.171
S 0.062 0.065 0.586
S 0.501 0.912 0.413
S 0.075 0.494 0.635
S 0.588 0.435 0.117
O 0.401 0.450 0.063
O 0.731 0.576 0.258
O 0.100 0.467 0.804
O 0.210 0.452 0.594
O 0.681 0.168 0.762
O 0.432 0.776 0.263
O 0.640 0.877 0.556
O 0.350 0.934 0.448
O 0.570 0.284 0.172
O 0.630 0.416 0.973
O 0.869 0.378 0.517
O 0.078 0.656 0.637
O 0.999 0.890 0.521
O 0.255 0.320 0.302
O 0.113 0.464 0.109
O 0.998 0.128 0.436
O 0.939 0.331 0.228
O 0.271 0.140 0.683
O 0.428 0.732 0.957
O 0.602 0.069 0.397
O 0.249 0.000 0.113
O 0.673 0.990 0.123
O 0.991 0.172 0.024
O 0.974 0.850 0.145
O 0.934 0.877 0.869
O 0.980 0.110 0.695
O 0.603 0.883 0.838
O 0.094 0.711 0.990
Ti has 6 O at 1.71–2.08 Å; Sn has 3 to 6 O at 2.00–2.58 Å; S has 3 or 4 O at 1.42–1.56 Å.

The relaxation of S210 on the coarser k-mesh, printed by the script:
step   energy/eV  volume/Å³  force/(eV/Å)  pressure/GPa  cycles
   1  -386.87758    561.254        0.4026         1.667      13
   2  -386.86254    572.548        0.3643         0.682      13
   3  -386.94507     562.88        0.2154        -0.157      17
   4  -386.94488    565.264        0.1347        -0.206      14
   5   -386.9519    564.339        0.0911         0.028      14
   6  -386.95145    562.693        0.1996         0.011      14
   7  -386.95575    563.473        0.0543        -0.043      13
   8  -386.95473    563.452        0.0422         -0.07      12
   9  -386.95634    563.229        0.0571        -0.096      12
  10   -386.9565    562.475        0.0246        -0.002      13

VASP's OSZICAR for S210, on the final 4×3×3 k-mesh:
       N       E                     dE             d eps       ncg     rms          rms(c)
DAV:   1    -0.386911620739E+03   -0.38691E+03   -0.72653E+00 13104   0.304E+01    0.314E+00
DAV:   2    -0.386947607302E+03   -0.35987E-01   -0.10421E+00 13936   0.858E+00    0.246E+00
DAV:   3    -0.386951048940E+03   -0.34416E-02   -0.16649E-01 13936   0.437E+00    0.183E+00
DAV:   4    -0.386957528635E+03   -0.64797E-02   -0.65025E-02 13928   0.306E+00    0.531E-01
DAV:   5    -0.386957596208E+03   -0.67573E-04   -0.16296E-02 13976   0.127E+00    0.272E-01
DAV:   6    -0.386957815589E+03   -0.21938E-03   -0.41639E-03 13984   0.681E-01    0.101E-01
DAV:   7    -0.386957854505E+03   -0.38916E-04   -0.10325E-03 13976   0.323E-01    0.722E-02
DAV:   8    -0.386957795473E+03    0.59032E-04   -0.29021E-04 12336   0.170E-01    0.198E-02
DAV:   9    -0.386957760619E+03    0.34854E-04   -0.75830E-05  8440   0.973E-02    0.618E-03
DAV:  10    -0.386957774939E+03   -0.14320E-04   -0.19056E-05  6680   0.642E-02    0.366E-03
DAV:  11    -0.386957764775E+03    0.10164E-04   -0.76211E-06  6232   0.478E-02
   1 F= -.38695776E+03 E0= -.38695776E+03  d E =-.244125E-22

S235, as DFT relaxed it:
P1; a 8.849, b 8.850, c 9.399, α 111.0, β 93.1, γ 119.4
Ti 0.846 0.917 0.013
Ti 0.069 0.312 0.623
Sn 0.360 0.029 0.744
Sn 0.295 0.765 0.194
Sn 0.735 0.550 0.427
S 0.027 0.664 0.874
S 0.941 0.011 0.784
S 0.056 0.944 0.339
S 0.614 0.116 0.091
S 0.427 0.533 0.932
S 0.642 0.103 0.496
S 0.150 0.571 0.440
O 0.137 0.402 0.447
O 0.312 0.746 0.562
O 0.822 0.136 0.485
O 0.613 0.232 0.456
O 0.595 0.726 0.989
O 0.319 0.493 0.780
O 0.462 0.388 0.918
O 0.327 0.551 0.054
O 0.161 0.557 0.278
O 0.987 0.570 0.466
O 0.517 0.893 0.372
O 0.620 0.113 0.651
O 0.563 0.060 0.921
O 0.031 0.995 0.211
O 0.112 0.104 0.495
O 0.456 0.979 0.128
O 0.218 0.927 0.344
O 0.658 0.313 0.183
O 0.974 0.483 0.738
O 0.976 0.891 0.658
O 0.985 0.190 0.773
O 0.067 0.646 0.025
O 0.872 0.683 0.877
O 0.052 0.075 0.946
O 0.893 0.763 0.314
O 0.772 0.106 0.133
O 0.187 0.827 0.872
O 0.753 0.900 0.791
Ti has 6 O at 1.95–2.13 Å; Sn has 3 to 6 O at 2.01–2.62 Å; S has 4 O at 1.43–1.53 Å.

The relaxation of S235 on the coarser k-mesh, printed by the script:
step   energy/eV  volume/Å³  force/(eV/Å)  pressure/GPa  cycles
   1   -385.9349    578.599        0.3742         1.567      27
   2  -385.92178    567.098        0.3823         2.055      18
   3  -385.98492    578.974        0.1512        -0.362      17
   4  -385.97291    574.418        0.2057        -0.333      19
   5  -385.99077    575.396        0.1153         0.135      18
   6  -385.99343    575.012         0.084         0.093      18
   7  -385.99493    575.648        0.0736        -0.112      17
   8  -385.99609    575.357        0.0418        -0.116      16
   9  -385.99575    574.137        0.0264         0.042      15

VASP's OSZICAR for S235, on the final 3×3×3 k-mesh:
       N       E                     dE             d eps       ncg     rms          rms(c)
DAV:   1     0.501241246368E+04    0.50124E+04   -0.12201E+05 19504   0.684E+03
DAV:   2     0.180375781332E+04   -0.32087E+04   -0.27011E+04 18648   0.215E+03
DAV:   3     0.578037511349E+02   -0.17460E+04   -0.16228E+04 19936   0.795E+02
DAV:   4    -0.418337394565E+03   -0.47614E+03   -0.46237E+03 19328   0.382E+02
DAV:   5    -0.499911947678E+03   -0.81575E+02   -0.80408E+02 20264   0.272E+02
DAV:   6    -0.520570025375E+03   -0.20658E+02   -0.20455E+02 20608   0.120E+02    0.468E+01
DAV:   7    -0.394653862988E+03    0.12592E+03   -0.59233E+01 20432   0.881E+01    0.316E+01
DAV:   8    -0.384191029749E+03    0.10463E+02   -0.10928E+02 20576   0.771E+01    0.177E+01
DAV:   9    -0.385402012950E+03   -0.12110E+01   -0.13485E+01 20600   0.479E+01    0.144E+01
DAV:  10    -0.385598959830E+03   -0.19695E+00   -0.34377E+00 20552   0.403E+01    0.643E+00
DAV:  11    -0.386003202882E+03   -0.40424E+00   -0.20002E+00 20608   0.191E+01    0.413E+00
DAV:  12    -0.386034340055E+03   -0.31137E-01   -0.57084E-01 20608   0.749E+00    0.310E+00
DAV:  13    -0.385997564741E+03    0.36775E-01   -0.19183E-01 20608   0.413E+00    0.176E+00
DAV:  14    -0.385990277818E+03    0.72869E-02   -0.86037E-02 20600   0.488E+00    0.754E-01
DAV:  15    -0.385994053326E+03   -0.37755E-02   -0.34051E-02 20608   0.254E+00    0.364E-01
DAV:  16    -0.385994498953E+03   -0.44563E-03   -0.81881E-03 20400   0.103E+00    0.221E-01
DAV:  17    -0.385995355314E+03   -0.85636E-03   -0.39259E-03 20608   0.667E-01    0.177E-01
DAV:  18    -0.385995607862E+03   -0.25255E-03   -0.12553E-03 20168   0.347E-01    0.102E-01
DAV:  19    -0.385995747989E+03   -0.14013E-03   -0.63798E-04 18056   0.345E-01    0.258E-02
DAV:  20    -0.385995775969E+03   -0.27979E-04   -0.20099E-04 12048   0.141E-01    0.199E-02
DAV:  21    -0.385995801026E+03   -0.25057E-04   -0.13068E-04 10928   0.875E-02    0.164E-02
DAV:  22    -0.385995819534E+03   -0.18508E-04   -0.73275E-05 11000   0.722E-02    0.131E-02
DAV:  23    -0.385995829411E+03   -0.98773E-05   -0.45711E-05  9640   0.489E-02
   1 F= -.38599583E+03 E0= -.38599583E+03  d E =-.219158E-50  mag=     2.0002

S260, as DFT relaxed it:
P1; a 7.604, b 9.032, c 9.141, α 85.8, β 74.0, γ 70.5
Ti 0.057 0.186 0.530
Ti 0.568 0.981 0.423
Sn 0.318 0.573 0.577
Sn 0.453 0.516 0.007
Sn 0.214 0.110 0.020
S 0.395 0.847 0.761
S 0.625 0.644 0.286
S 0.126 0.481 0.348
S 0.596 0.216 0.677
S 0.010 0.423 0.811
S 0.043 0.868 0.382
S 0.746 0.190 0.146
O 0.581 0.576 0.444
O 0.486 0.802 0.883
O 0.482 0.389 0.685
O 0.293 0.429 0.431
O 0.147 0.777 0.495
O 0.540 0.819 0.313
O 0.231 0.995 0.799
O 0.509 0.603 0.202
O 0.087 0.298 0.689
O 0.513 0.141 0.808
O 0.228 0.429 0.188
O 0.796 0.205 0.673
O 0.827 0.596 0.216
O 0.534 0.860 0.615
O 0.600 0.152 0.532
O 0.310 0.083 0.472
O 0.012 0.037 0.413
O 0.782 0.287 0.243
O 0.653 0.075 0.239
O 0.850 0.850 0.422
O 0.074 0.559 0.741
O 0.104 0.358 0.932
O 0.802 0.478 0.860
O 0.313 0.721 0.738
O 0.149 0.825 0.227
O 0.609 0.275 0.057
O 0.925 0.092 0.038
O 0.022 0.352 0.407
Ti has 5 or 6 O at 1.78–2.07 Å, not counting any longer bonds; Sn has 4 or 6 O at 2.02–2.63 Å; S has 3 or 4 O at 1.42–1.60 Å.

The relaxation of S260 on the coarser k-mesh, printed by the script:
step   energy/eV  volume/Å³  force/(eV/Å)  pressure/GPa  cycles
   1  -386.91013    568.124        0.3597         1.692      11
   2  -386.89368     556.83        0.3737         2.199      13
   3  -386.95989    568.225        0.0724        -0.176      14
   4  -386.96024    568.583        0.0381        -0.122      15

VASP's OSZICAR for S260, on the final 4×3×3 k-mesh:
       N       E                     dE             d eps       ncg     rms          rms(c)
DAV:   1    -0.387336803040E+03   -0.38734E+03   -0.70392E+00 13616   0.353E+01    0.480E+00
DAV:   2    -0.386998576345E+03    0.33823E+00   -0.14732E+00 13328   0.169E+01    0.292E+00
DAV:   3    -0.386950236199E+03    0.48340E-01   -0.32369E-01 13888   0.633E+00    0.198E+00
DAV:   4    -0.386958613793E+03   -0.83776E-02   -0.11195E-01 13984   0.329E+00    0.683E-01
DAV:   5    -0.386960064866E+03   -0.14511E-02   -0.25345E-02 13832   0.192E+00    0.423E-01
DAV:   6    -0.386960629882E+03   -0.56502E-03   -0.69303E-03 13984   0.988E-01    0.917E-02
DAV:   7    -0.386960721885E+03   -0.92003E-04   -0.16016E-03 13968   0.354E-01    0.963E-02
DAV:   8    -0.386960761352E+03   -0.39467E-04   -0.45863E-04 13384   0.220E-01    0.531E-02
DAV:   9    -0.386960721667E+03    0.39685E-04   -0.17065E-04 10560   0.133E-01    0.128E-02
DAV:  10    -0.386960736757E+03   -0.15090E-04   -0.35366E-05  7488   0.796E-02    0.507E-03
DAV:  11    -0.386960739013E+03   -0.22560E-05   -0.99274E-06  6280   0.563E-02
   1 F= -.38696074E+03 E0= -.38696074E+03  d E =-.314797E-26
